# Carrier masses: CeV3SbF20, polymorph F2

The nominal charges in CeV3SbF20 are Ce +3, V +4, Sb +5 and F -1.

Conditions
Spin–orbit coupling is left out, though it's strong in the open f shell of Ce. So the moments are of spin alone, and wherever f states carry the current these values may be off by far more than their error bars.
The open shells' filling is the one in which this run settled, from one start. If another filling lies lower, the gap and the bands' widths could differ.

Band edges (VASP, r²SCAN+U without spin–orbit coupling; interpolated by BoltzTraP2)
| State | Share that it stands for at 300 K | k-points | Valence top (eV) | Conduction bottom (eV) | Gap (eV) | Fit's miss at held-out points (meV) |
| --- | --- | --- | --- | --- | --- | --- |
| F2-1 | 1.00 | 52 | 0.614 | 1.974 | 1.361 | 0.1 |

Spins
U − J is 3.7 eV on V d, as fixed by matching HSE06's gap in this compound; 3.5 eV on Ce f, as fixed by matching HSE06's moment in this compound. The moments were started opposed, as in the lowest of the calculated orders, and the cell ended with 0.0 μB. That state is kept at every temperature.

Effective masses at 300 K and a net doping of 10¹⁷ per cm³, in mₑ (BoltzTraP2; the conductivity mass is the harmonic mean of three perpendicular axes; k and [u v w], a lattice direction within 8°, refer to the cell that was run, which may be oblique and unlike the conventional one, and directions in round brackets are Cartesian in its frame; ± is the largest change with a tenth of the k-points left out)
| State | Carriers | Edge's character in the run that relaxed the cell | Edge at k | Valleys there, with spin | Band's width (eV) | Conductivity mass | Lightest | Heaviest | Density-of-states mass |
| --- | --- | --- | --- | --- | --- | --- | --- | --- | --- |
| F2-1 | holes | Ce f | (0, 0.5, 0.5) | 2 | 0.01 | over 30 | over 30 along [1 0 0] | over 30 along (0.00, 0.99, −0.14) | flat |
| F2-1 | electrons | not calculated for these bands | (0.5, 0, 0) | 2 | 0.00 | over 30 | over 30 along [0 0 1] | over 30 along (0.99, −0.16, 0.05) | flat |

The undoped crystal, with the gap for atoms at rest as these bands have it
| State | T (K) | Gap (eV) | N_c (per cm³) | N_v (per cm³) | Carriers of each kind (per cm³) |
| --- | --- | --- | --- | --- | --- |
| F2-1 | 300 | 1.36 | 2.6×10²¹ | 2.3×10²¹ | 9.1×10⁹ |
| F2-1 | 600 | 1.36 | 2.8×10²¹ | 2.5×10²¹ | 5.1×10¹⁵ |
| F2-1 | 900 | 1.36 | 3.1×10²¹ | 2.6×10²¹ | 4.4×10¹⁷ |

No mobility from the Boltzmann equation
For holes and electrons: Moments that heat has disordered would scatter the carriers and change their bands, which this calculation leaves out.

Wall time and hardware
VASP, r²SCAN+U, the density and the bands at 52 k-points, with their fit; 50 atoms; 15839 s on 60 CPUs (AMD EPYC)
BoltzTraP2, four fits of the bands with their transport sums; 50 atoms; 12 s on 4 CPUs (Intel Xeon @ 2.80GHz)
BoltzTraP2, one fit with the sums for the Hall factor; 50 atoms; 11 s on 16 CPUs (AMD EPYC)
